# Charges and bonding: MnSnN6O18, polymorph S5

The nominal charges in MnSnN6O18 are Mn +4, Sn +2, N +5 and O -2.

Charges and bonding of MnSnN6O18 in polymorph S5
Structure: S5 (P-1), 26 atoms
Spins: parallel, as relaxed; U − J: Mn 2.2 eV, as calculated in VASP for this composition, chosen within the range tried to match HSE06's moment
Method: Bader basins of the density in r²SCAN+U with rVV10, by critic2

Bader charges (e) and basin volumes (Å³), as each element's mean (± is the change with lighter settings and to HSE06, and at least 0.01)
Mn: +1.65 ± 0.01, nominal charge +4, volume 10.2
Sn: +2.57 ± 0.03, nominal charge +2, volume 10.4
N: +0.99 ± 0.02, nominal charge +5, volume 5.8
O: -0.57 ± 0.01, nominal charge -2, volume 14.8, sites from -0.68 to -0.44
Nominal charges are assumed with the formula, for every polymorph alike, and need not be this structure's oxidation states

Hirshfeld charges (e), as each element's mean
Mn +0.37, Sn +0.66, N +0.28, O -0.15

Least density on the line between neighbours (e/Å³), as a mean, with their mean distance and the ELF there
N–O: 3.27 at 1.26 Å, ELF 0.85
Sn–O: 0.63 at 2.09 Å, ELF 0.29
Mn–O: 0.36 at 2.18 Å, ELF 0.12

Range of the smooth density's electrostatic energy at the nuclei, among each element's sites (eV; not core levels: no exchange, correlation or one-centre terms)
Mn 0.00, Sn 0.00, N 0.15, O 0.43

Moments of 0.1 μB or more, in spheres (radii Mn 0.97 Å; the spin outside is missed, so projected moments can be larger)
Mn +4.28

Wall time and hardware
r²SCAN+rVV10+U, self-consistent (for the charges), in VASP at 600 eV, 26 atoms of S5 (P-1), 36 k-points, 110 bands: 1569 s on 16 CPU cores (AMD EPYC)
r²SCAN+rVV10+U, ELF of converged orbitals (for the charges), in VASP at 600 eV, 26 atoms of S5 (P-1), 36 k-points, 112 bands: 19 s on 16 CPU cores (AMD EPYC)
r²SCAN+U, self-consistent (for the charges' error bars), in VASP at 500 eV, 26 atoms of S5 (P-1), 8 k-points, 110 bands: 248 s on 16 CPU cores (AMD EPYC)
HSE06, self-consistent from converged r²SCAN+U orbitals (for the charges' error bars), in VASP at 500 eV, 26 atoms of S5 (P-1), 8 k-points, 96 bands: 2284 s on 16 CPU cores (AMD EPYC)
Bader basins in critic2, 26 atoms of S5 (P-1), grid 120×120×128: 7.0 s with 16 CPU threads (AMD EPYC)
Hirshfeld charges in critic2, 26 atoms of S5 (P-1), grid 120×120×128: 12.9 s with 16 CPU threads (AMD EPYC)
